# A shear to the peak of the stress for S354: Cs7K6Rb7Tl7N9

Its self-consistent runs, the preliminary ones and those for corrections included. Energies and band edges depend on the cutoff and k-points, and different programs and functionals share no zero
| Program | Functional | Cutoff (eV) | Cell | Å³/atom | k-points | Energy (eV) | Pressure (GPa) | Largest force (eV/Å) |
| --- | --- | --- | --- | --- | --- | --- | --- | --- |
| Our DFT code | r2scan+rvv10 | 500 | Cs7Rb7K6Tl7N9 | 46.206 | 16 | −155623.96902 | −0.000 | 0.0012 |
| Our DFT code | r2scan+rvv10 | 500 | Cs7Rb7K6Tl7N9 | 46.206 | 31 | −155623.96964 | −0.001 | 0.0140 |
| Our DFT code | r2scan+rvv10 | 500 | Cs7Rb7K6Tl7N9 | 46.206 | 26 | −155623.97558 | 0.003 | 0.0010 |
| Our DFT code | r2scan+rvv10 | 500 | Cs7Rb7K6Tl7N9 | 46.669 | 26 | −155623.96815 | −0.061 | 0.0005 |
| Our DFT code | r2scan+rvv10 | 500 | Cs7Rb7K6Tl7N9 | 46.669 | 26 | −155623.96900 | −0.059 | 0.0008 |
| Our DFT code | r2scan+rvv10 | 500 | Cs7Rb7K6Tl7N9 | 46.669 | 26 | −155623.97399 | −0.035 | 0.0007 |
| Our DFT code | r2scan+rvv10 | 500 | Cs7Rb7K6Tl7N9 | 46.206 | 26 | −155623.97155 | 0.007 | 0.0008 |
| Our DFT code | r2scan+rvv10 | 500 | Cs7Rb7K6Tl7N9 | 46.206 | 26 | −155623.97520 | 0.002 | 0.0020 |
| Our DFT code | r2scan+rvv10 | 500 | Cs7Rb7K6Tl7N9 | 46.287 | 26 | −155623.97619 | −0.000 | 0.0003 |
| Our DFT code | r2scan+rvv10 | 500 | Cs7Rb7K6Tl7N9 | 46.522 | 26 | −155623.94327 | 0.000 | 0.0010 |
| Our DFT code | r2scan+rvv10 | 500 | Cs7Rb7K6Tl7N9 | 46.406 | 26 | −155623.94869 | −0.001 | 0.0018 |
| Our DFT code | r2scan+rvv10 | 500 | Cs7Rb7K6Tl7N9 | 46.567 | 26 | −155623.86629 | 0.002 | 0.0025 |
| Our DFT code | r2scan+rvv10 | 500 | Cs7Rb7K6Tl7N9 | 46.575 | 26 | −155623.86729 | 0.002 | 0.0015 |
| Our DFT code | r2scan+rvv10 | 500 | Cs7Rb7K6Tl7N9 | 46.742 | 26 | −155623.82202 | 0.004 | 0.0007 |
| Our DFT code | r2scan+rvv10 | 500 | Cs7Rb7K6Tl7N9 | 46.831 | 26 | −155623.82876 | −0.002 | 0.0005 |
| Our DFT code | r2scan+rvv10 | 500 | Cs7Rb7K6Tl7N9 | 46.811 | 26 | −155623.83017 | −0.001 | 0.0012 |
| Our DFT code | r2scan+rvv10 | 500 | Cs7Rb7K6Tl7N9 | 46.765 | 26 | −155623.83093 | −0.003 | 0.0002 |
| Our DFT code | r2scan+rvv10 | 500 | Cs7Rb7K6Tl7N9 | 46.690 | 26 | −155623.83115 | −0.002 | 0.0006 |
